# A search for the first reaction for F1-1: SrNb5Pt3

Its self-consistent runs, the preliminary ones and those for corrections included. Energies and band edges depend on the cutoff and k-points, and different programs and functionals share no zero
| Program | Functional | Cutoff (eV) | Cell | Å³/atom | k-points | Energy (eV) | Pressure (GPa) | Largest force (eV/Å) |
| --- | --- | --- | --- | --- | --- | --- | --- | --- |
| VASP | r2scan+rvv10 (spin) | 500 | Nb6Pt2 | 17.284 | 6 | −261.27326 |  | 0.0000 |
| VASP | r2scan+rvv10 | 600 | Nb6Pt2 | 17.170 | 8 | −261.38094 | 0.097 | 0.0000 |
| VASP | r2scan+rvv10 (spin) | 500 | Nb6Pt2 | 17.170 | 19 | −261.22755 |  | 0.0000 |
| VASP | r2scan+rvv10 | 500 | Nb6Pt2 | 17.170 | 19 | −261.22755 |  | 0.0000 |
| VASP | r2scan+rvv10 | 600 | Nb6Pt2 | 17.170 | 28 | −261.33000 | 0.019 | 0.0000 |
| VASP | r2scan+rvv10 (spin) | 500 | Nb1Pt1 | 16.239 | 24 | −78.33427 |  | 0.0000 |
| VASP | r2scan+rvv10 | 600 | Nb1Pt1 | 16.021 | 72 | −78.41189 | 0.165 | 0.0000 |
| VASP | r2scan+rvv10 (spin) | 500 | Nb1Pt1 | 16.021 | 126 | −78.39079 |  | 0.0000 |
| VASP | r2scan+rvv10 | 500 | Nb1Pt1 | 16.021 | 126 | −78.39079 |  | 0.0000 |
| VASP | r2scan+rvv10 | 600 | Nb1Pt1 | 16.021 | 312 | −78.41204 | 0.309 | 0.0000 |
| VASP | r2scan+rvv10 (spin) | 500 | Sr9Pt6 | 29.553 | 4 | −493.88425 |  | 0.1117 |
| VASP | r2scan+rvv10 | 600 | Sr9Pt6 | 29.251 | 6 | −494.07357 | −0.004 | 0.0095 |
| VASP | r2scan+rvv10 (spin) | 500 | Sr9Pt6 | 29.251 | 14 | −494.00170 |  | 0.0333 |
| VASP | r2scan+rvv10 | 500 | Sr9Pt6 | 29.251 | 14 | −494.00170 |  | 0.0327 |
| VASP | r2scan+rvv10 | 600 | Sr9Pt6 | 29.251 | 23 | −494.04444 | −0.077 | 0.0365 |
| VASP | r2scan+rvv10 (spin) | 500 | Sr4F10 | 14.010 | 8 | −157.59655 |  | 0.1510 |
| VASP | r2scan+rvv10 (spin) | 600 | Sr4F10 | 13.751 | 15 | −157.58318 | 0.030 | 0.0160 |
| VASP | r2scan+rvv10 | 500 | Sr4F10 | 13.751 | 19 | −157.20878 |  | 0.0527 |
| VASP | r2scan+rvv10 (spin) | 500 | Sr4F10 | 13.751 | 19 | −157.66683 |  | 0.0392 |
| VASP | r2scan+rvv10 (spin) | 500 | Sr4F10 | 13.751 | 19 | −157.20877 |  | 0.0519 |
| VASP | r2scan+rvv10 (spin) | 500 | Sr4F10 | 13.751 | 19 | −157.66567 |  | 0.0399 |
| VASP | r2scan+rvv10 (spin) | 500 | Sr8F20 | 13.751 | 15 | −315.31567 |  | 0.0332 |
| VASP | r2scan+rvv10 (spin) | 500 | Sr4F10 | 13.751 | 26 | −157.36152 |  | 0.0313 |
| VASP | r2scan+rvv10 (spin) | 500 | Sr8F20 | 13.751 | 17 | −315.30722 |  | 0.0970 |
| VASP | r2scan+rvv10 (spin) | 500 | Sr4F10 | 13.751 | 20 | −157.65965 |  | 0.0937 |
| VASP | r2scan+rvv10 (spin) | 600 | Sr4F10 | 13.751 | 51 | −157.62507 | −0.047 | 0.0901 |
| VASP | r2scan+rvv10 (spin) | 500 | Sr1F2 | 16.284 | 10 | −38.01568 |  | 0.0000 |
| VASP | r2scan+rvv10 | 600 | Sr1F2 | 15.960 | 8 | −38.01176 | 0.040 | 0.0000 |
| VASP | r2scan+rvv10 | 600 | Sr1F2 | 15.960 | 22 | −38.01267 | 0.046 | 0.0000 |
| VASP | r2scan+rvv10 (spin) | 500 | Sr4F8 | 16.190 | 13 | −152.03698 |  | 0.0160 |
| VASP | r2scan+rvv10 | 600 | Sr4F8 | 15.974 | 8 | −152.04734 | −0.015 | 0.0012 |
| VASP | r2scan+rvv10 | 600 | Sr4F8 | 15.974 | 18 | −152.04980 | −0.018 | 0.0000 |
| VASP | r2scan+rvv10 (spin) | 500 | Sr4F8 | 14.758 | 12 | −151.87048 |  | 0.0580 |
| VASP | r2scan+rvv10 | 600 | Sr4F8 | 14.433 | 10 | −151.86845 | 0.034 | 0.0039 |
| VASP | r2scan+rvv10 | 600 | Sr4F8 | 14.433 | 28 | −151.86860 | 0.041 | 0.0039 |
| VASP | r2scan+rvv10 (spin) | 500 | Nb20Pt10 | 17.043 | 6 | −1045.01564 |  | 0.1925 |
| VASP | r2scan+rvv10 | 600 | Nb20Pt10 | 16.871 | 8 | −1045.37126 | −0.034 | 0.0047 |
| VASP | r2scan+rvv10 (spin) | 500 | Nb20Pt10 | 16.871 | 12 | −1044.99186 |  | 0.0403 |
| VASP | r2scan+rvv10 | 500 | Nb20Pt10 | 16.871 | 12 | −1044.99196 |  | 0.0407 |
| VASP | r2scan+rvv10 | 600 | Nb20Pt10 | 16.871 | 18 | −1045.25847 | 0.081 | 0.0257 |
| VASP | r2scan+rvv10 (spin) | 500 | Sr2Pt2 | 27.781 | 12 | −144.58186 |  | 0.0000 |
| VASP | r2scan+rvv10 | 600 | Sr2Pt2 | 27.091 | 15 | −144.62365 | 0.020 | 0.0000 |
| VASP | r2scan+rvv10 (spin) | 500 | Sr2Pt2 | 27.091 | 32 | −144.64030 |  | 0.0000 |
| VASP | r2scan+rvv10 | 500 | Sr2Pt2 | 27.091 | 32 | −144.64031 |  | 0.0000 |
| VASP | r2scan+rvv10 | 600 | Sr2Pt2 | 27.091 | 96 | −144.65032 | −0.234 | 0.0000 |
| VASP | r2scan+rvv10 | 600 | Sr2Pt2 | 27.122 | 96 | −144.66160 | 0.014 | 0.0000 |
